# Powder patterns and thermal motion: CeCr2AgO8, polymorph S44

DFT here is VASP in r²SCAN+rVV10.

The nominal charges in CeCr2AgO8 are Ce +3, Cr +6, Ag +1 and O -2.

Conventional cell of polymorph S44 at 300 K, from DFT's static cell and the learned potential's expansion by zero-point and thermal motion together
| Space group | a (Å) | b | c | α (°) | β | γ |
| --- | --- | --- | --- | --- | --- | --- |
| P-1 | 6.906 | 7.005 | 7.268 | 78.2 | 84.0 | 88.1 |

Its highest X-ray peaks from 2θ = 3.1° to 70°, simulated for a wavelength of 1.5406 Å and lines 0.12° wide, each given by the reflection that adds the most at its top
| h k l | d (Å) | 2θ (°) | Peak's height (highest = 100) |
| --- | --- | --- | --- |
| 0 0 2 | 3.539 | 25.14 | 100 |
| 0 2 0 | 3.428 | 25.97 | 77 |
| 2 1 0 | 3.085 | 28.92 | 45 |
| 2 −1 0 | 3.056 | 29.20 | 100 |
| 2 1 1 | 3.036 | 29.40 | 52 |
| 0 2 2 | 2.758 | 32.44 | 48 |

Mean square displacements in S44 at 300 K, in the learned potential (Å²)
| O | Cr | Ag | Ce |
| --- | --- | --- | --- |
| 0.0160 | 0.0087 | 0.0263 | 0.0083 |

Limits and warnings
Texture, absorption, anomalous scattering and diffuse scattering are left out.
The peaks' angles have no error bar, since the learned potential's relaxed structure is too far from DFT's for their lines to be compared.
The neutron pattern is the nuclei's alone, with no magnetic lines.
For these phonons DFT's structure of S44 was relaxed afresh in the learned potential, which changed it by −0.9% in volume and up to 0.57 Å in an atom's place. Only the thermal motion and expansion come from the result, which can differ from the search's structure too.
For Ag in S44 44% of the rms force isn't harmonic at 300 K, so that element's motion is rough from there.
No separate long-range electric term is added to the phonons, so the splitting of longitudinal from transverse optical modes is missing at Γ and rough near it.
